# A search for the first reaction for S9: TaTlRuO5

Its self-consistent runs, the preliminary ones and those for corrections included. Energies and band edges depend on the cutoff and k-points, and different programs and functionals share no zero
| Program | Functional | Cutoff (eV) | Cell | Å³/atom | k-points | Energy (eV) | Pressure (GPa) | Largest force (eV/Å) |
| --- | --- | --- | --- | --- | --- | --- | --- | --- |
| VASP | r2scan+rvv10 (spin) | 500 | Ru2O4 | 10.396 | 15 | −80.16348 |  | 0.1386 |
| VASP | r2scan+rvv10 | 600 | Ru2O4 | 10.327 | 24 | −80.19025 | −0.016 | 0.0177 |
| VASP | r2scan+rvv10 (spin) | 500 | Ru2O4 | 10.327 | 33 | −80.16431 |  | 0.0301 |
| VASP | r2scan+rvv10 | 500 | Ru2O4 | 10.327 | 33 | −80.16432 |  | 0.0307 |
| VASP | r2scan+rvv10 (spin) | 500 | Ru2O4 | 10.327 | 33 | −80.23112 |  | 0.1119 |
| VASP | r2scan+rvv10 (spin) | 500 | Ru4O8 | 10.327 | 18 | −160.34612 |  | 0.3555 |
| VASP | r2scan+rvv10 (spin) | 500 | Ru4O8 | 10.327 | 32 | −160.32042 |  | 0.1981 |
| VASP | r2scan+rvv10 (spin) | 500 | Ru4O8 | 10.327 | 17 | −160.34830 |  | 0.3839 |
| VASP | r2scan+rvv10 (spin) | 600 | Ru4O8 | 10.333 | 13 | −160.41012 | 0.019 | 0.0025 |
| VASP | r2scan+rvv10 (spin) | 600 | Ru4O8 | 10.324 | 13 | −160.40806 | −0.023 | 0.0008 |
| VASP | r2scan+rvv10 (spin) | 600 | Ru2O4 | 10.422 | 24 | −80.24957 | 0.023 | 0.0257 |
| VASP | r2scan+rvv10 (spin) | 600 | Ru2O4 | 10.422 | 84 | −80.25477 | −0.007 | 0.0274 |
| VASP | r2scan+rvv10 (spin) | 500 | Ta8Tl8O24 | 15.088 | 6 | −1065.60578 |  | 0.1362 |
| VASP | r2scan+rvv10 | 600 | Ta8Tl8O24 | 14.961 | 4 | −1065.70074 | 0.033 | 0.0146 |
| VASP | r2scan+rvv10 | 600 | Ta8Tl8O24 | 14.961 | 14 | −1065.68784 | 0.064 | 0.0097 |
| VASP | r2scan+rvv10 (spin) | 500 | Zn4O8 | 9.665 | 8 | −91.44643 |  | 0.0824 |
| VASP | r2scan+rvv10 | 600 | Zn4O8 | 9.568 | 6 | −91.43983 | 0.097 | 0.0053 |
| VASP | r2scan+rvv10 | 600 | Zn4O8 | 9.568 | 22 | −91.43944 | 0.232 | 0.0064 |
| VASP | r2scan+rvv10 (spin) | 500 | Zn2O2 | 11.788 | 21 | −35.15906 |  | 0.0176 |
| VASP | r2scan+rvv10 | 600 | Zn2O2 | 11.757 | 10 | −35.15202 | −0.087 | 0.0009 |
| VASP | r2scan+rvv10 | 600 | Zn2O2 | 11.757 | 48 | −35.15797 | −0.015 | 0.0007 |
| VASP | r2scan+rvv10 (spin) | 500 | Zn1O1 | 11.784 | 16 | −17.56121 |  | 0.0000 |
| VASP | r2scan+rvv10 | 600 | Zn1O1 | 11.739 | 10 | −17.55696 | −0.079 | 0.0000 |
| VASP | r2scan+rvv10 | 600 | Zn1O1 | 11.739 | 35 | −17.56191 | −0.013 | 0.0000 |
| VASP | r2scan+rvv10 (spin) | 500 | Zn4O4 | 12.324 | 12 | −70.00801 |  | 0.0196 |
| VASP | r2scan+rvv10 | 600 | Zn4O4 | 12.273 | 9 | −70.00245 | −0.028 | 0.0012 |
| VASP | r2scan+rvv10 | 600 | Zn4O4 | 12.273 | 33 | −70.00913 | −0.018 | 0.0010 |
| VASP | r2scan+rvv10 (spin) | 500 | Tl20Ta4O20 | 20.645 | 4 | −1437.42904 |  | 0.1958 |
| VASP | r2scan+rvv10 | 600 | Tl20Ta4O20 | 19.416 | 3 | −1437.75096 | 0.041 | 0.0061 |
| VASP | r2scan+rvv10 | 600 | Tl20Ta4O20 | 19.416 | 12 | −1437.76433 | −0.005 | 0.0384 |
| VASP | r2scan+rvv10 (spin) | 500 | Ta4Zn8O18 | 10.893 | 7 | −444.95527 |  | 0.0788 |
| VASP | r2scan+rvv10 | 600 | Ta4Zn8O18 | 10.835 | 3 | −444.92694 | 0.156 | 0.0076 |
| VASP | r2scan+rvv10 | 600 | Ta4Zn8O18 | 10.835 | 14 | −444.93533 | 0.235 | 0.0073 |
| VASP | r2scan+rvv10 (spin) | 500 | Ta4Zn6O16 | 12.202 | 8 | −410.23575 |  | 0.1355 |
| VASP | r2scan+rvv10 | 600 | Ta4Zn6O16 | 12.129 | 4 | −410.25810 | −0.057 | 0.0239 |
| VASP | r2scan+rvv10 | 600 | Ta4Zn6O16 | 12.129 | 24 | −410.26145 | −0.066 | 0.0236 |
